# More states and competing phases in DFT: Zr5Se4Xe12N24Cl12

DFT here is VASP in r²SCAN+rVV10.

Zr5Se4Cl12, as DFT relaxed it:
P1; a 6.393, b 11.373, c 18.442, α 102.5, β 96.2, γ 91.3
Zr 0.464 0.267 0.342
Zr 0.434 0.589 0.339
Zr 0.532 0.715 0.667
Zr 0.563 0.393 0.669
Zr 0.671 0.174 0.006
Zr 0.962 0.765 0.339
Zr 0.936 0.089 0.341
Zr 0.035 0.216 0.668
Zr 0.060 0.892 0.668
Zr 0.164 0.962 0.007
Se 0.867 0.351 0.589
Se 0.636 0.465 0.419
Se 0.130 0.630 0.419
Se 0.361 0.517 0.589
Se 0.363 0.850 0.587
Se 0.137 0.962 0.419
Se 0.633 0.131 0.421
Se 0.860 0.019 0.589
Cl 0.732 0.216 0.253
Cl 0.286 0.400 0.251
Cl 0.712 0.581 0.758
Cl 0.264 0.765 0.756
Cl 0.715 0.599 0.248
Cl 0.994 0.796 0.924
Cl 0.859 0.696 0.598
Cl 0.137 0.286 0.411
Cl 0.848 0.335 0.092
Cl 0.507 0.278 0.922
Cl 0.462 0.971 0.930
Cl 0.967 0.110 0.929
Cl 0.227 0.713 0.249
Cl 0.785 0.903 0.251
Cl 0.216 0.079 0.756
Cl 0.771 0.267 0.759
Cl 0.220 0.099 0.252
Cl 0.774 0.884 0.757
Cl 0.363 0.196 0.600
Cl 0.634 0.786 0.408
Cl 0.861 0.022 0.081
Cl 0.367 0.168 0.081
Cl 0.280 0.383 0.759
Cl 0.333 0.865 0.094
Zr has 4 or 6 Cl at 2.32–2.68 Å.

The relaxation of Zr5Se4Cl12 on the coarser k-mesh, printed by the script:
step   energy/eV  volume/Å³  force/(eV/Å)  pressure/GPa  cycles
   1  -575.36512   1269.342        0.2322          0.97      12
   2  -575.39637   1294.877        0.2195         0.693      16
   3  -575.44123   1300.256        0.0282         0.057      13

VASP's OSZICAR for Zr5Se4Cl12, on the final 4×2×2 k-mesh:
       N       E                     dE             d eps       ncg     rms          rms(c)
DAV:   1    -0.576070906274E+03   -0.57607E+03   -0.14859E+01  5688   0.108E+01    0.521E+00
DAV:   2    -0.575539457031E+03    0.53145E+00   -0.79496E-01  6888   0.369E+00    0.275E+00
DAV:   3    -0.575538209899E+03    0.12471E-02   -0.28748E-01  6160   0.129E+00    0.109E+00
DAV:   4    -0.575541536136E+03   -0.33262E-02   -0.34634E-02  7744   0.559E-01    0.336E-01
DAV:   5    -0.575541714025E+03   -0.17789E-03   -0.42528E-03  6168   0.165E-01    0.162E-01
DAV:   6    -0.575541716356E+03   -0.23310E-05   -0.14954E-03  6392   0.106E-01    0.465E-02
DAV:   7    -0.575541701775E+03    0.14581E-04   -0.30572E-04  6728   0.540E-02    0.281E-02
DAV:   8    -0.575541711794E+03   -0.10020E-04   -0.55177E-05  5680   0.222E-02
   1 F= -.57554171E+03 E0= -.57554171E+03  d E =-.101568E-15

Zr2SeCl6, as DFT relaxed it:
C2/m; a 6.241, b 26.484, c 6.271, α 90.0, β 108.0, γ 90.0
Zr 4g 0.500 0.158 0.000
Zr 4g 0.000 0.066 0.000
Se 4i 0.232 0.000 0.264
Cl 8j 0.734 0.214 0.254
Cl 8j 0.750 0.141 0.763
Cl 8j 0.742 0.082 0.231
Zr has 4 or 6 Cl at 2.33–2.67 Å.

The relaxation of Zr2SeCl6 on the coarser k-mesh, printed by the script:
step   energy/eV  volume/Å³  force/(eV/Å)  pressure/GPa  cycles
   1   -231.1285    486.019        0.2411         0.987       8
   2   -231.1326    495.802        0.2333         0.659      13
   3  -231.15177    492.885         0.011         0.048      12

VASP's OSZICAR for Zr2SeCl6, on the final 4×4×2 k-mesh:
       N       E                     dE             d eps       ncg     rms          rms(c)
DAV:   1    -0.231219701095E+03   -0.23122E+03   -0.63682E+00  3848   0.104E+01    0.340E+00
DAV:   2    -0.231163831123E+03    0.55870E-01   -0.19825E-01  4400   0.219E+00    0.187E+00
DAV:   3    -0.231151262463E+03    0.12569E-01   -0.84093E-02  3936   0.110E+00    0.537E-01
DAV:   4    -0.231152916473E+03   -0.16540E-02   -0.10672E-02  4792   0.393E-01    0.218E-01
DAV:   5    -0.231152729897E+03    0.18658E-03   -0.52651E-04  3920   0.104E-01    0.955E-02
DAV:   6    -0.231152663933E+03    0.65964E-04   -0.49501E-04  4048   0.739E-02    0.237E-02
DAV:   7    -0.231152657242E+03    0.66915E-05   -0.22715E-05  3752   0.252E-02    0.170E-02
DAV:   8    -0.231152657369E+03   -0.12714E-06   -0.12308E-05  3040   0.126E-02
   1 F= -.23115266E+03 E0= -.23115266E+03  d E =-.122985E-16

Zr2SeNCl3, as DFT relaxed it:
P-1; a 5.775, b 9.716, c 11.715, α 114.3, β 90.0, γ 94.6
Zr 2i 0.911 0.636 0.889
Zr 2i 0.374 0.364 0.796
Zr 2i 0.589 0.364 0.297
Zr 2i 0.127 0.636 0.389
Se 2i 0.260 0.573 0.025
Se 2i 0.240 0.427 0.475
N 2i 0.127 0.500 0.750
N 2i 0.628 0.500 0.750
Cl 2i 0.795 0.825 0.112
Cl 2i 0.708 0.175 0.388
Cl 2i 0.828 0.829 0.411
Cl 2i 0.737 0.171 0.089
Cl 2i 0.762 0.830 0.814
Cl 2i 0.672 0.169 0.685
Zr has 5 N/Cl at 2.12–2.61 Å.

The relaxation of Zr2SeNCl3 on the coarser k-mesh, printed by the script:
step   energy/eV  volume/Å³  force/(eV/Å)  pressure/GPa  cycles
   1  -412.47891     587.02        0.1706         1.609      12
   2  -412.49707    598.816        0.1634         0.934      11
   3   -412.5284    596.634        0.0085         0.076      12

VASP's OSZICAR for Zr2SeNCl3, on the final 4×3×2 k-mesh:
       N       E                     dE             d eps       ncg     rms          rms(c)
DAV:   1    -0.412889863150E+03   -0.41289E+03   -0.11859E+01  4872   0.122E+01    0.399E+00
DAV:   2    -0.412556648310E+03    0.33321E+00   -0.65357E-01  6280   0.472E+00    0.206E+00
DAV:   3    -0.412532684275E+03    0.23964E-01   -0.26951E-01  5672   0.166E+00    0.773E-01
DAV:   4    -0.412535511572E+03   -0.28273E-02   -0.64892E-02  6240   0.104E+00    0.432E-01
DAV:   5    -0.412532926617E+03    0.25850E-02   -0.26284E-02  6352   0.780E-01    0.216E-01
DAV:   6    -0.412532072719E+03    0.85390E-03   -0.36812E-03  5952   0.299E-01    0.529E-02
DAV:   7    -0.412532066510E+03    0.62092E-05   -0.41425E-04  5968   0.821E-02    0.308E-02
DAV:   8    -0.412532071381E+03   -0.48711E-05   -0.83721E-05  5464   0.322E-02
   1 F= -.41253207E+03 E0= -.41253207E+03  d E =-.161746E-37

Zr2NCl5, as DFT relaxed it:
P-1; a 6.303, b 8.202, c 8.923, α 102.9, β 101.8, γ 111.6
Zr 2i 0.994 0.161 0.630
Zr 2i 0.448 0.070 0.804
N 2i 0.191 0.006 0.605
Cl 2i 0.681 0.900 0.709
Cl 2i 0.724 0.729 0.064
Cl 2i 0.768 0.568 0.414
Cl 2i 0.769 0.192 0.105
Cl 2i 0.241 0.665 0.246
Zr has 6 N/Cl at 1.96–2.72 Å.

The relaxation of Zr2NCl5 on the coarser k-mesh, printed by the script:
step   energy/eV  volume/Å³  force/(eV/Å)  pressure/GPa  cycles
   1  -206.70588    392.039        0.1917         0.978       8
   2  -206.70868     399.92        0.1823           0.6      11
   3  -206.72383    396.795        0.0078          0.05      11

VASP's OSZICAR for Zr2NCl5, on the final 4×3×3 k-mesh:
       N       E                     dE             d eps       ncg     rms          rms(c)
DAV:   1    -0.206885027519E+03   -0.20689E+03   -0.55729E+00  3584   0.112E+01    0.303E+00
DAV:   2    -0.206736806956E+03    0.14822E+00   -0.30680E-01  4976   0.443E+00    0.184E+00
DAV:   3    -0.206723777277E+03    0.13030E-01   -0.81048E-02  4688   0.152E+00    0.824E-01
DAV:   4    -0.206724299247E+03   -0.52197E-03   -0.20372E-02  5136   0.714E-01    0.252E-01
DAV:   5    -0.206724182860E+03    0.11639E-03   -0.28136E-03  5232   0.390E-01    0.113E-01
DAV:   6    -0.206724007422E+03    0.17544E-03   -0.76594E-04  4680   0.191E-01    0.294E-02
DAV:   7    -0.206724002534E+03    0.48880E-05   -0.10448E-04  4168   0.590E-02    0.171E-02
DAV:   8    -0.206724000278E+03    0.22564E-05   -0.16423E-05  3224   0.241E-02
   1 F= -.20672400E+03 E0= -.20672400E+03  d E =-.507645E-18

ZrSeCl2, as DFT relaxed it:
C2/m; a 13.640, b 3.740, c 8.708, α 90.0, β 106.2, γ 90.0
Zr 4i 0.650 0.000 0.826
Se 4i 0.639 0.500 0.034
Cl 4i 0.809 0.000 0.352
Cl 4i 0.975 0.500 0.693
Zr has 3 Cl at 2.35–2.59 Å.

The relaxation of ZrSeCl2 on the coarser k-mesh, printed by the script:
step   energy/eV  volume/Å³  force/(eV/Å)  pressure/GPa  cycles
   1  -115.12845    208.379        0.2233         1.292       8
   2    -115.134     212.57        0.2232         0.933      12
   3  -115.14329    213.285        0.0188         0.017      11

VASP's OSZICAR for ZrSeCl2, on the final 7×4×3 k-mesh:
       N       E                     dE             d eps       ncg     rms          rms(c)
DAV:   1    -0.115175877042E+03   -0.11518E+03   -0.29786E+00  4658   0.101E+01    0.204E+00
DAV:   2    -0.115154282459E+03    0.21595E-01   -0.87598E-02  5420   0.199E+00    0.116E+00
DAV:   3    -0.115148721842E+03    0.55606E-02   -0.44230E-02  4896   0.105E+00    0.316E-01
DAV:   4    -0.115149002098E+03   -0.28026E-03   -0.23226E-03  4956   0.314E-01    0.115E-01
DAV:   5    -0.115149003411E+03   -0.13130E-05   -0.31482E-04  5015   0.938E-02    0.437E-02
DAV:   6    -0.115148994537E+03    0.88747E-05   -0.52893E-05  4660   0.422E-02    0.934E-03
DAV:   7    -0.115148992881E+03    0.16558E-05   -0.33633E-06  3116   0.113E-02
   1 F= -.11514899E+03 E0= -.11514899E+03  d E =-.552513E-46

Zr3Se4Cl4, as DFT relaxed it:
C2/m; a 13.760, b 3.768, c 12.684, α 90.0, β 117.8, γ 90.0
Zr 4i 0.990 0.500 0.760
Zr 2c 0.000 0.000 0.500
Se 4i 0.131 0.000 0.394
Se 4i 0.125 0.500 0.654
Cl 4i 0.380 0.000 0.856
Cl 4i 0.884 0.000 0.107
Zr has 0 or 3 Cl at 2.36–2.58 Å.

The relaxation of Zr3Se4Cl4 on the coarser k-mesh, printed by the script:
step   energy/eV  volume/Å³  force/(eV/Å)  pressure/GPa  cycles
   1  -172.40685    283.749        0.2184         1.344       9
   2  -172.41848    289.457        0.2153         0.923      12
   3  -172.43241    290.967        0.0096         0.062      11

VASP's OSZICAR for Zr3Se4Cl4, on the final 7×4×2 k-mesh:
       N       E                     dE             d eps       ncg     rms          rms(c)
DAV:   1    -0.172503906420E+03   -0.17250E+03   -0.42871E+00  4380   0.101E+01    0.227E+00
DAV:   2    -0.172457776322E+03    0.46130E-01   -0.14107E-01  5332   0.232E+00    0.120E+00
DAV:   3    -0.172449744071E+03    0.80323E-02   -0.56499E-02  4552   0.106E+00    0.363E-01
DAV:   4    -0.172450418343E+03   -0.67427E-03   -0.41797E-03  4896   0.343E-01    0.134E-01
DAV:   5    -0.172450353962E+03    0.64381E-04   -0.39852E-04  5016   0.105E-01    0.578E-02
DAV:   6    -0.172450345609E+03    0.83531E-05   -0.18719E-04  4292   0.590E-02    0.158E-02
DAV:   7    -0.172450343198E+03    0.24111E-05   -0.71770E-06  3672   0.179E-02
   1 F= -.17245034E+03 E0= -.17245034E+03  d E =-.366380E-24

Zr5Se4N4Cl12, as DFT relaxed it:
P1; a 7.385, b 12.378, c 16.218, α 106.0, β 95.0, γ 90.1
Zr 0.704 0.678 0.604
Zr 0.788 0.802 0.408
Zr 0.111 0.234 0.011
Zr 0.104 0.660 0.975
Zr 0.597 0.445 0.985
Zr 0.829 0.365 0.589
Zr 0.039 0.242 0.365
Zr 0.613 0.735 0.012
Zr 0.604 0.160 0.973
Zr 0.109 0.947 0.993
Se 0.832 0.287 0.914
Se 0.853 0.786 0.914
Se 0.857 0.604 0.067
Se 0.384 0.608 0.071
Se 0.331 0.787 0.914
Se 0.349 0.281 0.909
Se 0.362 0.109 0.071
Se 0.882 0.109 0.071
N 0.238 0.151 0.465
N 0.333 0.110 0.502
N 0.284 0.941 0.668
N 0.244 0.029 0.683
N 0.527 0.545 0.290
N 0.613 0.619 0.325
N 0.657 0.074 0.652
N 0.765 0.093 0.706
Cl 0.552 0.881 0.338
Cl 0.987 0.051 0.291
Cl 0.099 0.402 0.502
Cl 0.132 0.392 0.130
Cl 0.569 0.339 0.655
Cl 0.322 0.274 0.320
Cl 0.531 0.775 0.507
Cl 0.130 0.857 0.112
Cl 0.918 0.563 0.678
Cl 0.086 0.500 0.859
Cl 0.579 0.537 0.869
Cl 0.776 0.204 0.459
Cl 0.843 0.337 0.292
Cl 0.983 0.743 0.299
Cl 0.937 0.959 0.502
Cl 0.637 0.893 0.129
Cl 0.454 0.668 0.680
Cl 0.863 0.835 0.694
Cl 0.630 0.479 0.502
Cl 0.621 0.359 0.107
Cl 0.040 0.282 0.667
Cl 0.578 0.000 0.856
Cl 0.081 0.035 0.874
Cl 0.938 0.668 0.488
Zr has 1 to 6 Cl at 2.31–2.69 Å (uncounted ones from 2.57, among them N); N–N contacts of 1.10 Å.

The relaxation of Zr5Se4N4Cl12 on the coarser k-mesh, printed by the script:
step   energy/eV  volume/Å³  force/(eV/Å)  pressure/GPa  cycles
   1  -646.43203    1390.64        0.2408         0.896      11
   2  -646.45961    1418.37        0.2353         0.643      10
   3  -646.52577   1419.255        0.0709         0.202      11
   4  -646.53151   1416.687        0.0535        -0.001      11
   5  -646.53131   1417.805        0.0689        -0.019      12
   6   -646.5333   1419.133        0.0382         0.038      11

VASP's OSZICAR for Zr5Se4N4Cl12, on the final 3×2×2 k-mesh:
       N       E                     dE             d eps       ncg     rms          rms(c)
DAV:   1    -0.647079420862E+03   -0.64708E+03   -0.15896E+01  4400   0.116E+01    0.496E+00
DAV:   2    -0.646711257039E+03    0.36816E+00   -0.76459E-01  5540   0.335E+00    0.284E+00
DAV:   3    -0.646693799096E+03    0.17458E-01   -0.31565E-01  5340   0.134E+00    0.101E+00
DAV:   4    -0.646695160511E+03   -0.13614E-02   -0.33954E-02  5930   0.561E-01    0.330E-01
DAV:   5    -0.646694685766E+03    0.47475E-03   -0.50878E-03  5060   0.199E-01    0.148E-01
DAV:   6    -0.646694409792E+03    0.27597E-03   -0.16753E-03  5670   0.116E-01    0.639E-02
DAV:   7    -0.646694320036E+03    0.89756E-04   -0.24625E-04  4980   0.515E-02    0.286E-02
DAV:   8    -0.646694314169E+03    0.58670E-05   -0.18231E-04  5210   0.334E-02    0.201E-02
DAV:   9    -0.646694290948E+03    0.23221E-04   -0.27237E-05  3490   0.222E-02    0.937E-03
DAV:  10    -0.646694288884E+03    0.20637E-05   -0.12680E-05  2940   0.166E-02
   1 F= -.64669429E+03 E0= -.64669429E+03  d E =-.457859E-28

ZrSe2Cl2, as DFT relaxed it:
C2/m; a 6.471, b 12.224, c 6.790, α 90.0, β 112.2, γ 90.0
Zr 4g 0.000 0.145 0.000
Se 4i 0.860 0.000 0.660
Se 4i 0.349 0.000 0.125
Cl 8j 0.778 0.216 0.237
Zr has 4 Cl at 2.55–2.67 Å; Se–Se contacts of 2.33 Å.

The relaxation of ZrSe2Cl2 on the coarser k-mesh, printed by the script:
step   energy/eV  volume/Å³  force/(eV/Å)  pressure/GPa  cycles
   1  -144.06817    243.968        0.2277         1.392       8
   2  -144.07686    248.873        0.2273         0.876      12
   3  -144.08905    248.895        0.0221         0.066      10
   4  -144.08931    248.722        0.0207         0.024      11
   5   -144.0895    248.719        0.0018         0.054      14

VASP's OSZICAR for ZrSe2Cl2, on the final 4×4×4 k-mesh:
       N       E                     dE             d eps       ncg     rms          rms(c)
DAV:   1    -0.144112331411E+03   -0.14411E+03   -0.33255E+00  2960   0.905E+00    0.204E+00
DAV:   2    -0.144092365381E+03    0.19966E-01   -0.81483E-02  4120   0.183E+00    0.118E+00
DAV:   3    -0.144087136631E+03    0.52288E-02   -0.35049E-02  3496   0.803E-01    0.369E-01
DAV:   4    -0.144087789550E+03   -0.65292E-03   -0.23130E-03  3712   0.233E-01    0.120E-01
DAV:   5    -0.144087754519E+03    0.35031E-04   -0.32687E-04  3424   0.887E-02    0.429E-02
DAV:   6    -0.144087765168E+03   -0.10649E-04   -0.65465E-05  3464   0.403E-02    0.821E-03
DAV:   7    -0.144087765273E+03   -0.10545E-06   -0.30834E-06  1912   0.112E-02
   1 F= -.14408777E+03 E0= -.14408777E+03  d E =-.134907E-16
